# Thermodynamic integration for S24: Zn4HI7

Its self-consistent runs, the preliminary ones and those for corrections included. Energies and band edges depend on the cutoff and k-points, and different programs and functionals share no zero
| Program | Functional | Cutoff (eV) | Cell | Å³/atom | k-points | Energy (eV) | Pressure (GPa) | Largest force (eV/Å) |
| --- | --- | --- | --- | --- | --- | --- | --- | --- |
| VASP | r2scan+rvv10 | 600 | Zn8H2I14 | 35.831 | 7 | −429.14728 | −0.088 | 0.0181 |
| VASP | r2scan+rvv10 | 600 | Zn16H4I28 | 46.267 | 4 | −838.59588 | 0.393 | 2.3758 |
| VASP | r2scan+rvv10 | 600 | Zn16H4I28 | 41.193 | 2 | −845.01301 | −0.244 | 2.4121 |
| VASP | r2scan+rvv10 | 600 | Zn8H2I14 | 55.388 | 4 | −416.96426 | −1.139 | 3.8786 |
| VASP | r2scan+rvv10 | 600 | Zn16H4I28 | 36.505 | 2 | −855.78268 | 0.212 | 1.4878 |
| VASP | r2scan+rvv10 | 600 | Zn16H4I28 | 52.270 | 4 | −830.19514 | 0.206 | 7.1603 |
| VASP | r2scan+rvv10 | 600 | Zn16H4I28 | 48.348 | 2 | −838.34999 | −0.538 | 2.7438 |
| VASP | r2scan+rvv10 | 600 | Zn8H2I14 | 45.492 | 4 | −424.20872 | −0.322 | 3.6307 |
| VASP | r2scan+rvv10 | 600 | Zn16H4I28 | 40.233 | 2 | −851.24258 | −0.260 | 2.5593 |
| VASP | r2scan+rvv10 | 600 | Zn16H4I28 | 49.919 | 4 | −836.86207 | −0.514 | 2.6152 |
| VASP | r2scan+rvv10 | 600 | Zn16H4I28 | 38.806 | 2 | −852.57685 | −0.551 | 3.6075 |
| VASP | r2scan+rvv10 | 600 | Zn8H2I14 | 37.557 | 4 | −427.44765 | 0.081 | 1.9529 |
| VASP | r2scan+rvv10 | 600 | Zn16H4I28 | 38.156 | 2 | −854.04121 | 0.215 | 2.1328 |
| VASP | r2scan+rvv10 | 600 | Zn16H4I28 | 54.693 | 4 | −827.66118 | −0.193 | 8.2106 |
